# Adsorption in HSE06 for S1: LuGa2W3

Its self-consistent runs, the preliminary ones and those for corrections included. Energies and band edges depend on the cutoff and k-points, and different programs and functionals share no zero. A gap that is reported also takes in k-points off these meshes
| Program | Functional | Cutoff (eV) | Cell | Å³/atom | k-points | Energy (eV) | Band edges on its mesh (eV) | Pressure (GPa) | Largest force (eV/Å) |
| --- | --- | --- | --- | --- | --- | --- | --- | --- | --- |
| Our DFT code | r2scan+rvv10 | 500 | Lu4W12Ga8 | 17.092 | 10 | −214016.48479 |  | −0.013 | 0.1071 |
| Our DFT code | r2scan+rvv10 | 500 | Lu4W12Ga8 | 17.083 | 33 | −214016.55146 |  | 0.005 | 0.0023 |
| Our DFT code | r2scan+rvv10 | 500 | Lu4W12Ga8 | 17.083 | 72 | −214016.53933 |  | −0.001 | 0.0530 |
| Our DFT code | r2scan+rvv10 | 500 | Ga8Lu4W12 | 33.556 | 20 | −214010.17719 |  | −0.129 | 0.4499 |
| Our DFT code | r2scan+rvv10 | 500 | Ga16Lu8W24H1 | 32.871 | 5 | −428037.00523 |  | −0.273 | 0.4454 |
| Our DFT code | r2scan+rvv10 | 500 | Ga16Lu8W24 | 33.556 | 4 | −428020.39042 |  | −0.146 | 0.4538 |
| Our DFT code | r2scan+rvv10 | 500 | Ga16Lu8W24H1 | 32.871 | 4 | −428036.73572 |  | −0.129 | 0.4835 |
| Our DFT code | r2scan+rvv10 | 500 | Ga16Lu8W24 | 33.556 | 4 | −428020.39038 |  | −0.146 | 0.4538 |
| Our DFT code | r2scan+rvv10 | 500 | Ga16Lu8W24H1 | 32.871 | 4 | −428036.33089 |  | −0.757 | 0.4637 |
| Our DFT code | r2scan+rvv10 | 500 | Ga16Lu8W24H1 | 32.871 | 10 | −428037.05067 |  | −0.262 | 0.4527 |
| Our DFT code | r2scan+rvv10 | 500 | Ga16Lu8W24 | 33.556 | 7 | −428020.37622 |  | −0.127 | 0.4519 |
| Our DFT code | r2scan+rvv10 | 500 | Ga16Lu8W24H1 | 32.871 | 7 | −428036.78056 |  | −0.206 | 0.4563 |
| Our DFT code | r2scan+rvv10 | 500 | Ga16Lu8W24 | 33.556 | 7 | −428020.37617 |  | −0.127 | 0.4519 |
| Our DFT code | r2scan+rvv10 | 500 | Ga16Lu8W24H1 | 32.871 | 20 | −428037.03999 |  | −0.262 | 0.4506 |
| Our DFT code | r2scan+rvv10 | 500 | Ga16Lu8W24 | 33.556 | 13 | −428020.38163 |  | −0.131 | 0.4490 |
| Our DFT code | r2scan+rvv10 | 500 | H2 | 975.000 | 1 | −31.80139 | −10.7587 0.1264 | 0.000 | 0.0089 |
| Our DFT code | hse06+d4 | 420 | Ga16Lu8W24 | 33.556 | 4 | −427672.59470 |  |  | 0.6250 |
| Our DFT code | hse06+d4 | 420 | Ga16Lu8W24H1 | 32.871 | 5 | −427689.31041 |  |  | 0.5744 |
| Our DFT code | r2scan+rvv10 | 500 | Ga16Lu8W24H1 | 32.871 | 5 | −428037.02001 |  |  | 0.4423 |
| Our DFT code | r2scan+rvv10 | 500 | Ga16Lu8W24H1 | 32.871 | 20 | −428037.03999 |  |  | 0.4506 |
| Our DFT code | r2scan+rvv10 | 500 | Ga16Lu8W24 | 33.556 | 4 | −428020.39042 |  |  | 0.4538 |
| Our DFT code | r2scan+rvv10 | 500 | Ga16Lu8W24 | 33.556 | 13 | −428020.38163 |  |  | 0.4490 |
| Our DFT code | hse06+d4 | 420 | H2 | 975.000 | 1 | −31.79663 | −11.5705 −0.0797 |  | 0.1289 |
